# The study of a defect for S1: PoPtO3

Its other runs
| Program | Run | Functional | Cutoff or basis | Atoms | k-mesh | Charge | Energy (eV) | Levels round the gap (eV) |
| --- | --- | --- | --- | --- | --- | --- | --- | --- |
| VASP | supercell | pbesol | 300 eV | 80 | one point |  | −480.02140 | 6.235 6.250 7.863 7.993 |
| VASP | supercell | pbesol | 300 eV | 80 | one point | +1 | −482.55537 | 6.226 6.233 7.284 7.865 |
| VASP | supercell | pbesol | 300 eV | 80 | one point | +3 | −494.99267 | 6.048 6.185 6.203 7.285 |
| VASP | supercell | pbesol | 300 eV | 80 | one point | +3 | −494.99602 | 6.047 6.179 6.209 7.279 |
| VASP | supercell | pbesol | 300 eV | 80 | one point | +3 | −494.99642 | 6.046 6.176 6.210 7.288 |
| VASP | supercell | pbesol | 300 eV | 80 | one point | -1 | −468.18633 | 6.242 6.966 7.842 7.943 |
| VASP | supercell | pbesol | 300 eV | 80 | one point | -1 | −468.18554 | 6.244 6.980 7.842 7.943 |
| VASP | supercell | pbesol | 300 eV | 80 | one point | -1 | −468.16543 | 6.227 6.876 7.850 7.928 |
| VASP | supercell | pbesol | 300 eV | 80 | one point |  | −475.41437 | 6.231 7.015 7.866 7.969; 6.221 6.236 7.379 7.876 |
| VASP | supercell | pbesol | 300 eV | 80 | one point |  | −475.41469 | 6.230 6.997 7.866 7.969; 6.221 6.236 7.365 7.877 |
| VASP | supercell | pbesol | 300 eV | 80 | one point |  | −475.41422 | 6.231 7.008 7.866 7.969; 6.221 6.237 7.371 7.876 |
| VASP | supercell | pbesol | 300 eV | 80 | one point | +2 | −488.78909 | 6.190 6.201 7.285 7.859; 6.083 6.221 6.229 7.290 |
| VASP | supercell | pbesol | 300 eV | 80 | one point | +2 | −488.78858 | 6.191 6.201 7.287 7.858; 6.083 6.221 6.230 7.293 |
| VASP | supercell | r2scan+rvv10 | 420 eV | 80 | one point |  | −2110.67772 | 5.747 5.874 7.840 7.954 |
| VASP | supercell | r2scan+rvv10 | 420 eV | 80 | one point | +1 | −2114.82193 | 5.747 5.855 6.991 7.836 |
| VASP | supercell | r2scan+rvv10 | 420 eV | 80 | one point | -1 | −2101.07109 | 5.862 6.584 7.819 7.890 |
| VASP | supercell | r2scan+rvv10 | 420 eV | 80 | one point |  | −2108.05014 | 5.853 6.492 7.838 7.931; 5.738 5.859 7.271 7.853 |
